# Powder patterns and thermal motion: Sc2Ti3Si3H30, polymorph S147

DFT here is VASP in r²SCAN+rVV10.

The nominal charges in Sc2Ti3Si3H30 are Sc +3, Ti +4, Si +4 and H -1.

Conventional cell of polymorph S147 in DFT, without thermal expansion
| Space group | a (Å) | b | c | α (°) | β | γ |
| --- | --- | --- | --- | --- | --- | --- |
| P1 | 3.240 | 5.071 | 27.146 | 86.3 | 87.9 | 90.0 |

Its highest X-ray peaks from 2θ = 3.1° to 70°, simulated for a wavelength of 1.5406 Å and lines 0.12° wide, each given by the reflection that adds the most at its top
| h k l | d (Å) | 2θ (°) | Peak's height (highest = 100) |
| --- | --- | --- | --- |
| 0 0 1 | 27.070 | 3.26 | 100 |
| 0 0 2 | 13.535 | 6.53 | 7 |
| 1 −1 0 | 2.730 | 32.78 | 1 |
| 1 −1 1 | 2.715 | 32.97 | 0 |
| 0 2 6 | 2.271 | 39.66 | 0 |
| 0 2 −5 | 2.237 | 40.28 | 0 |

Limits and warnings
Texture, absorption, anomalous scattering and diffuse scattering are left out.
The peaks' angles have no error bar, since the learned potential's relaxed structure is too far from DFT's for their lines to be compared.
No thermal factors or expansion could be calculated for S147, since too many of its interpolated phonons in the learned potential are imaginary.
Ordinary hydrogen gives neutrons a large incoherent background, and the deuteride's strengths would differ.
